# Powder patterns and thermal motion: LiAgH2O2, polymorph S189

DFT here is VASP in r²SCAN+rVV10.

The nominal charges in LiAgH2O2 are Li +1, Ag +1, H +1 and O -2.

Conventional cell of polymorph S189 at 300 K, from DFT's static cell and the learned potential's expansion by zero-point and thermal motion together
| Space group | a (Å) | b | c | α (°) | β | γ |
| --- | --- | --- | --- | --- | --- | --- |
| P1 | 6.210 | 6.276 | 13.874 | 78.7 | 85.1 | 61.8 |

Its highest X-ray peaks from 2θ = 3.1° to 70°, simulated for a wavelength of 1.5406 Å and lines 0.12° wide, each given by the reflection that adds the most at its top, and how far the learned potential's own cell would shift that
| h k l | d (Å) | 2θ (°) | Peak's height (highest = 100) | Shift in 2θ (°) |
| --- | --- | --- | --- | --- |
| 0 0 2 | 6.804 | 13.00 | 100 | 0.08 |
| 0 0 4 | 3.402 | 26.18 | 16 | 0.16 |
| 0 2 0 | 2.722 | 32.88 | 13 | −0.64 |
| 0 2 2 | 2.696 | 33.20 | 16 | −0.62 |
| 2 0 1 | 2.679 | 33.43 | 29 | −0.47 |
| 0 0 6 | 2.268 | 39.71 | 14 | 0.24 |

Mean square displacements in S189 at 300 K, in the learned potential (Å²)
| H | Li | O | Ag |
| --- | --- | --- | --- |
| 0.0368 | 0.0179 | 0.0169 | 0.0161 |

Limits and warnings
Texture, absorption, anomalous scattering and diffuse scattering are left out.
In S189 46% of the rms force at 100 K isn't harmonic, so its values at that temperature and above are rough.
No separate long-range electric term is added to the phonons, so the splitting of longitudinal from transverse optical modes is missing at Γ and rough near it.
Ordinary hydrogen gives neutrons a large incoherent background, and the deuteride's strengths would differ.
